# More states and competing phases in DFT: Ca2GaBr3O10

DFT here is VASP in r²SCAN+rVV10.

CaO2, as DFT relaxed it:
C2/c; a 7.056, b 3.541, c 6.663, α 90.0, β 118.9, γ 90.0
Ca 4e 0.000 0.342 0.750
O 8f 0.666 0.656 0.521
Ca has 8 O at 2.37–2.42 Å; O–O contacts of 1.50 Å.

The relaxation of CaO2 on the coarser k-mesh, printed by the script:
step  energy/eV  volume/Å³  force/(eV/Å)  pressure/GPa  cycles
   1  -59.81209     73.948        0.1142        -1.327       8
   2  -59.81803     72.862        0.0122         0.007      10

VASP's OSZICAR for CaO2, on the final 8×7×4 k-mesh:
       N       E                     dE             d eps       ncg     rms          rms(c)
DAV:   1    -0.599215520622E+02   -0.59922E+02   -0.26144E+00 11256   0.208E+01    0.256E+00
DAV:   2    -0.598165035580E+02    0.10505E+00   -0.23437E-01 12180   0.662E+00    0.856E-01
DAV:   3    -0.598179948990E+02   -0.14913E-02   -0.45018E-02 12076   0.184E+00    0.346E-01
DAV:   4    -0.598181688013E+02   -0.17390E-03   -0.55336E-03 14264   0.892E-01    0.432E-01
DAV:   5    -0.598181313433E+02    0.37458E-04   -0.37559E-04 11708   0.196E-01    0.341E-01
DAV:   6    -0.598177852308E+02    0.34611E-03   -0.13553E-03 13544   0.401E-01    0.778E-02
DAV:   7    -0.598177912058E+02   -0.59750E-05   -0.99712E-05 11116   0.870E-02    0.442E-02
DAV:   8    -0.598177889621E+02    0.22438E-05   -0.38277E-06  7792   0.287E-02    0.353E-02
DAV:   9    -0.598177871170E+02    0.18451E-05   -0.67939E-06  8900   0.243E-02    0.673E-03
DAV:  10    -0.598177872300E+02   -0.11302E-06   -0.59491E-07  5796   0.106E-02
   1 F= -.59817787E+02 E0= -.59817787E+02  d E =-.412591E-43

O, as DFT relaxed it:
C2/m; a 5.628, b 3.272, c 4.215, α 90.0, β 121.6, γ 90.0
O 4i 0.521 0.500 0.156
O–O contacts of 1.21 Å.

The relaxation of O on the coarser k-mesh, printed by the script:
step  energy/eV  volume/Å³  force/(eV/Å)  pressure/GPa  cycles
   1    -11.602     37.096        1.6861          -3.3      19
   2   -11.6032     36.359        1.6812        -3.323      12
   3   -11.6108     32.084        1.4125         -2.62      13
   4  -11.61164     31.813        1.3278         3.004      12
   5  -11.62405     36.474        0.3525        -0.935      14
   6  -11.62739     34.811        0.1658        -0.515      12
   7  -11.62689     31.366        0.0635          0.44      13
   8  -11.63092     33.064        0.2554        -0.515      13
   9  -11.63252     32.194          0.31        -0.506      11
  10  -11.63317      32.34        0.2846         0.635      12
  11  -11.63546     32.888        0.1296        -0.302      12
  12  -11.63578     32.996        0.1049        -0.259      11
  13  -11.63597     33.188        0.0408        -0.013      12
  14  -11.63599     33.132        0.0681        -0.212      12
  15  -11.63602     33.067        0.0033        -0.077      12

VASP's OSZICAR for O, on the final 13×12×9 k-mesh:
       N       E                     dE             d eps       ncg     rms          rms(c)
DAV:   1     0.924235187546E+02    0.92424E+02   -0.59968E+03 53452   0.733E+02
DAV:   2    -0.907791549631E+01   -0.10150E+03   -0.86574E+02 66642   0.289E+02
DAV:   3    -0.157691580353E+02   -0.66912E+01   -0.65895E+01 77135   0.691E+01
DAV:   4    -0.158821616989E+02   -0.11300E+00   -0.11291E+00 70098   0.115E+01
DAV:   5    -0.158847937027E+02   -0.26320E-02   -0.26316E-02 74327   0.192E+00
DAV:   6    -0.158848735420E+02   -0.79839E-04   -0.79832E-04 71868   0.349E-01    0.607E+00
DAV:   7    -0.115517171239E+02    0.43332E+01   -0.76151E-01 62070   0.124E+01    0.411E+00
DAV:   8    -0.116418191329E+02   -0.90102E-01   -0.29687E-01 72993   0.553E+00    0.193E+00
DAV:   9    -0.116138669820E+02    0.27952E-01   -0.87754E-02 82262   0.281E+00    0.983E-01
DAV:  10    -0.116348087841E+02   -0.20942E-01   -0.29323E-02 63256   0.196E+00    0.320E-01
DAV:  11    -0.116356508221E+02   -0.84204E-03   -0.21245E-03 70067   0.524E-01    0.127E-01
DAV:  12    -0.116357506184E+02   -0.99796E-04   -0.32597E-04 62289   0.226E-01    0.687E-02
DAV:  13    -0.116358714025E+02   -0.12078E-03   -0.10593E-04 60684   0.107E-01    0.123E-02
DAV:  14    -0.116358758479E+02   -0.44454E-05   -0.63748E-06 76452   0.201E-02    0.783E-03
DAV:  15    -0.116358775286E+02   -0.16807E-05   -0.58867E-06 61994   0.245E-02    0.395E-03
DAV:  16    -0.116358774535E+02    0.75158E-07   -0.82432E-07 63200   0.829E-03
   1 F= -.11635877E+02 E0= -.11635877E+02  d E =-.857000E-19  mag=     2.0000

CaBr2O, as DFT relaxed it:
Cm; a 6.729, b 3.972, c 7.591, α 90.0, β 112.2, γ 90.0
Ca 2a 0.272 0.000 0.612
Br 2a 0.045 0.000 0.876
Br 2a 0.877 0.500 0.264
O 2a 0.073 0.500 0.519
Ca has 3 O at 2.35–2.39 Å; Br has 0 or 1 O at 1.89 Å.

The relaxation of CaBr2O on the coarser k-mesh, printed by the script:
step  energy/eV  volume/Å³  force/(eV/Å)  pressure/GPa  cycles
   1  -50.49626     97.248        0.1379        -0.587       9
   2  -50.50552     95.312        0.1361        -0.098      11
   3  -50.50971     93.351        0.0436         0.046      11
   4   -50.5107     93.716        0.0297         0.049      11
   5  -50.51095      93.95        0.0066        -0.026      11

VASP's OSZICAR for CaBr2O, on the final 7×7×4 k-mesh:
       N       E                     dE             d eps       ncg     rms          rms(c)
DAV:   1    -0.505605349235E+02   -0.50561E+02   -0.96174E-01  7508   0.132E+01    0.147E+00
DAV:   2    -0.505133688826E+02    0.47166E-01   -0.14769E-01  8224   0.575E+00    0.442E-01
DAV:   3    -0.505117579661E+02    0.16109E-02   -0.21263E-02  8440   0.147E+00    0.387E-01
DAV:   4    -0.505113331096E+02    0.42486E-03   -0.30598E-03  9560   0.475E-01    0.283E-01
DAV:   5    -0.505114210076E+02   -0.87898E-04   -0.97849E-04  8784   0.469E-01    0.941E-02
DAV:   6    -0.505112666148E+02    0.15439E-03   -0.41101E-04  8648   0.300E-01    0.160E-02
DAV:   7    -0.505112734090E+02   -0.67942E-05   -0.10940E-04  6860   0.702E-02    0.993E-03
DAV:   8    -0.505112738347E+02   -0.42569E-06   -0.46610E-06  7848   0.221E-02
   1 F= -.50511274E+02 E0= -.50511274E+02  d E =-.229359E-26

Ca5Ga6O14, as DFT relaxed it:
Cmc21; a 11.460, b 11.233, c 10.439, α 90.0, β 90.0, γ 90.0
Ca 8b 0.841 0.100 0.250
Ca 8b 0.642 0.316 0.202
Ca 4a 0.500 0.027 0.247
Ga 8b 0.356 0.855 0.010
Ga 4a 0.500 0.801 0.441
Ga 4a 0.500 0.500 0.468
Ga 8b 0.256 0.903 0.478
O 4a 0.500 0.199 0.116
O 8b 0.626 0.875 0.365
O 4a 0.500 0.488 0.141
O 8b 0.340 0.149 0.337
O 4a 0.500 0.354 0.880
O 8b 0.874 0.934 0.381
O 8b 0.265 0.028 0.594
O 8b 0.714 0.278 0.586
O 4a 0.500 0.112 0.576
Ca has 6 O at 2.28–2.60 Å; Ga has 4 O at 1.80–1.90 Å.

The relaxation of Ca5Ga6O14 on the coarser k-mesh, printed by the script:
step   energy/eV  volume/Å³  force/(eV/Å)  pressure/GPa  cycles
   1  -541.24422    679.528        0.1709        -0.739      22
   2  -541.28395    671.939        0.0234        -0.009      14

VASP's OSZICAR for Ca5Ga6O14, on the final 3×3×3 k-mesh:
       N       E                     dE             d eps       ncg     rms          rms(c)
DAV:   1    -0.541394946895E+03   -0.54139E+03   -0.11792E+01  5985   0.179E+01    0.476E+00
DAV:   2    -0.541254304838E+03    0.14064E+00   -0.20988E+00  6495   0.114E+01    0.496E+00
DAV:   3    -0.541286718180E+03   -0.32413E-01   -0.57595E-01  8025   0.335E+00    0.585E+00
DAV:   4    -0.541298284429E+03   -0.11566E-01   -0.10515E-01  8370   0.129E+00    0.700E+00
DAV:   5    -0.541298606456E+03   -0.32203E-03   -0.23081E-02  7785   0.996E-01    0.867E+00
DAV:   6    -0.541109751132E+03    0.18886E+00   -0.62844E-01  7920   0.451E+00    0.248E+01
DAV:   7    -0.541274452055E+03   -0.16470E+00   -0.10512E-01  7305   0.144E+00    0.212E+01
DAV:   8    -0.541307722817E+03   -0.33271E-01   -0.32241E-01  7920   0.325E+00    0.609E+00
DAV:   9    -0.541324252825E+03   -0.16530E-01   -0.16861E-01  7620   0.326E+00    0.157E+01
DAV:  10    -0.541416142087E+03   -0.91889E-01   -0.90565E-02  7560   0.174E+00    0.255E+01
DAV:  11    -0.541365930576E+03    0.50212E-01   -0.18793E-02  6225   0.970E-01    0.208E+01
DAV:  12    -0.541283158783E+03    0.82772E-01   -0.17206E-01  7680   0.210E+00    0.182E+00
DAV:  13    -0.541285630704E+03   -0.24719E-02   -0.25682E-02  7665   0.863E-01    0.139E+00
DAV:  14    -0.541285535290E+03    0.95414E-04   -0.71906E-03  7635   0.367E-01    0.134E+00
DAV:  15    -0.541286068810E+03   -0.53352E-03   -0.13268E-03  7665   0.255E-01    0.878E-01
DAV:  16    -0.541289628823E+03   -0.35600E-02   -0.30374E-03  7485   0.410E-01    0.108E+00
DAV:  17    -0.541287870696E+03    0.17581E-02   -0.58176E-04  6945   0.166E-01    0.314E-01
DAV:  18    -0.541286108707E+03    0.17620E-02   -0.22307E-04  6345   0.147E-01    0.511E-01
DAV:  19    -0.541285691503E+03    0.41720E-03   -0.11615E-04  5160   0.470E-02    0.724E-01
DAV:  20    -0.541286156658E+03   -0.46515E-03   -0.46083E-05  4455   0.647E-02    0.504E-01
DAV:  21    -0.541286958396E+03   -0.80174E-03   -0.70979E-05  5205   0.584E-02    0.129E-01
DAV:  22    -0.541287153476E+03   -0.19508E-03   -0.21622E-05  3870   0.275E-02    0.369E-02
DAV:  23    -0.541287160062E+03   -0.65860E-05   -0.11096E-05  3600   0.182E-02
   1 F= -.54128716E+03 E0= -.54128716E+03  d E =-.121544E-22

Ca2Ga2O5, as DFT relaxed it:
Ima2; a 14.539, b 5.564, c 5.338, α 90.0, β 90.0, γ 90.0
Ca 8c 0.607 0.972 0.987
Ga 4b 0.750 0.430 0.952
Ga 4a 0.000 0.000 0.499
O 8c 0.515 0.255 0.747
O 4b 0.750 0.122 0.100
O 8c 0.859 0.929 0.531
Ca has 7 O at 2.30–2.56 Å; Ga has 4 or 6 O at 1.82–2.10 Å.

The relaxation of Ca2Ga2O5 on the coarser k-mesh, printed by the script:
step   energy/eV  volume/Å³  force/(eV/Å)  pressure/GPa  cycles
   1  -196.58351    217.702        0.0616        -1.037      20
   2  -196.59216    215.916        0.0137         0.052      14

VASP's OSZICAR for Ca2Ga2O5, on the final 5×5×3 k-mesh:
       N       E                     dE             d eps       ncg     rms          rms(c)
DAV:   1    -0.196615008813E+03   -0.19662E+03   -0.41635E+00 10080   0.164E+01    0.250E+00
DAV:   2    -0.196586360552E+03    0.28648E-01   -0.65742E-01 11792   0.816E+00    0.286E+00
DAV:   3    -0.196596772781E+03   -0.10412E-01   -0.13137E-01 13312   0.188E+00    0.331E+00
DAV:   4    -0.196597362085E+03   -0.58930E-03   -0.19910E-02 13800   0.890E-01    0.460E+00
DAV:   5    -0.196597235627E+03    0.12646E-03   -0.32936E-02 13184   0.149E+00    0.155E+00
DAV:   6    -0.196595062766E+03    0.21729E-02   -0.91550E-03 14072   0.482E-01    0.108E+00
DAV:   7    -0.196595416796E+03   -0.35403E-03   -0.21281E-03 13776   0.299E-01    0.109E+00
DAV:   8    -0.196594829610E+03    0.58719E-03   -0.94792E-04 13584   0.201E-01    0.583E-01
DAV:   9    -0.196594617158E+03    0.21245E-03   -0.28052E-04 13128   0.115E-01    0.446E-01
DAV:  10    -0.196594291421E+03    0.32574E-03   -0.15365E-04 11032   0.849E-02    0.190E-01
DAV:  11    -0.196594128465E+03    0.16296E-03   -0.61205E-05 10864   0.485E-02    0.109E-01
DAV:  12    -0.196593974149E+03    0.15432E-03   -0.19352E-05  8936   0.298E-02    0.245E-02
DAV:  13    -0.196593917210E+03    0.56939E-04   -0.53954E-06  6800   0.209E-02    0.283E-02
DAV:  14    -0.196593936624E+03   -0.19414E-04   -0.31785E-06  6624   0.204E-02    0.340E-03
DAV:  15    -0.196593929884E+03    0.67400E-05   -0.19850E-06  6624   0.119E-02    0.271E-03
DAV:  16    -0.196593927214E+03    0.26692E-05   -0.13377E-06  6624   0.102E-02
   1 F= -.19659393E+03 E0= -.19659393E+03  d E =-.466630E-29
